# A search for the first reaction for F2-1: SrMnAg2I8

Its self-consistent runs, the preliminary ones and those for corrections included. Energies and band edges depend on the cutoff and k-points, and different programs and functionals share no zero
| Program | Functional | Cutoff (eV) | Cell | Å³/atom | k-points | Energy (eV) | Pressure (GPa) | Largest force (eV/Å) |
| --- | --- | --- | --- | --- | --- | --- | --- | --- |
| VASP | r2scan+rvv10 (spin) | 500 | Ag4I4 | 34.133 | 8 | −174.39023 |  | 0.0677 |
| VASP | r2scan+rvv10 | 600 | Ag4I4 | 32.154 | 4 | −174.52111 | 0.019 | 0.0137 |
| VASP | r2scan+rvv10 | 600 | Ag4I4 | 32.154 | 16 | −174.55672 | −0.106 | 0.0187 |
| VASP | r2scan+rvv10 (spin) | 500 | Mn1I2 | 36.923 | 12 | −67.12734 |  | 0.0437 |
| VASP | r2scan+rvv10 (spin) | 600 | Mn1I2 | 33.829 | 7 | −67.17642 | −0.027 | 0.0048 |
| VASP | r2scan+rvv10 (spin) | 600 | Mn1I2 | 33.783 | 7 | −67.17637 | −0.005 | 0.0010 |
| VASP | r2scan+rvv10 (spin) | 500 | Mn2I4 | 33.783 | 13 | −134.33515 |  | 0.0160 |
| VASP | r2scan+rvv10 (spin) | 500 | Mn1I2 | 33.783 | 14 | −67.16608 |  | 0.0039 |
| VASP | r2scan+rvv10 (spin) | 500 | Mn1I2 | 33.783 | 12 | −67.16227 |  | 0.0032 |
| VASP | r2scan+rvv10 (spin) | 500 | Mn2I4 | 33.783 | 7 | −134.33690 |  | 0.0056 |
| VASP | r2scan+rvv10 (spin) | 500 | Mn2I4 | 33.783 | 16 | −134.33542 |  | 0.0162 |
| VASP | r2scan+rvv10 (spin) | 600 | Mn1I2 | 33.783 | 31 | −67.17980 | −0.011 | 0.0030 |
| VASP | r2scan+rvv10 (spin) | 500 | Sr4I8 | 43.413 | 6 | −296.23889 |  | 0.0494 |
| VASP | r2scan+rvv10 | 600 | Sr4I8 | 42.576 | 5 | −296.23438 | −0.005 | 0.0043 |
| VASP | r2scan+rvv10 | 600 | Sr4I8 | 42.576 | 15 | −296.26948 | −0.051 | 0.0083 |
| VASP | r2scan+rvv10 | 600 | O1H2 | 650.000 | 1 | −15.06425 | −0.002 | 0.0013 |
| VASP | r2scan+rvv10 | 600 | O1H2 | 650.000 | 1 | −15.06427 | −0.002 | 0.0012 |
| VASP | r2scan+rvv10 (spin) | 500 | H24O12 | 7.553 | 6 | −189.25167 |  | 0.1471 |
| VASP | r2scan+rvv10 | 600 | H24O12 | 7.623 | 6 | −189.36414 | 0.038 | 0.0126 |
| VASP | r2scan+rvv10 | 600 | H24O12 | 7.623 | 16 | −189.36403 | −0.232 | 0.0126 |
| VASP | r2scan+rvv10 (spin) | 500 | H24O12 | 7.799 | 6 | −189.14530 |  | 0.1302 |
| VASP | r2scan+rvv10 | 600 | H24O12 | 7.701 | 6 | −189.29033 | 0.054 | 0.0072 |
| VASP | r2scan+rvv10 | 600 | H24O12 | 7.701 | 18 | −189.29000 | −0.189 | 0.0077 |
| VASP | r2scan+rvv10 (spin) | 500 | H8O4 | 6.227 | 12 | −63.04217 |  | 0.1829 |
| VASP | r2scan+rvv10 | 600 | H8O4 | 6.065 | 12 | −63.09342 | 0.128 | 0.0228 |
| VASP | r2scan+rvv10 | 600 | H8O4 | 6.065 | 40 | −63.09322 | −0.156 | 0.0229 |
| VASP | r2scan+rvv10 (spin) | 500 | Sr4H8I8O4 | 23.105 | 6 | −360.59063 |  | 0.1498 |
| VASP | r2scan+rvv10 | 600 | Sr4H8I8O4 | 22.403 | 4 | −360.69102 | 0.018 | 0.0286 |
| VASP | r2scan+rvv10 | 600 | Sr4H8I8O4 | 22.403 | 15 | −360.70180 | −0.013 | 0.0283 |
| VASP | r2scan+rvv10 (spin) | 500 | Ag2I4 | 38.207 | 13 | −135.80937 |  | 0.0800 |
| VASP | r2scan+rvv10 | 600 | Ag2I4 | 34.764 | 10 | −135.93161 | −0.004 | 0.0144 |
| VASP | r2scan+rvv10 | 600 | Ag2I4 | 34.999 | 10 | −135.89574 | −0.051 | 0.0079 |
| VASP | r2scan+rvv10 | 600 | Ag2I4 | 34.999 | 55 | −135.90634 | −0.094 | 0.0370 |
| VASP | r2scan+rvv10 (spin) | 500 | Mn1I2 | 36.247 | 8 | −67.14317 |  | 0.0378 |
| VASP | r2scan+rvv10 (spin) | 600 | Mn1I2 | 34.317 | 8 | −67.14435 | −0.008 | 0.0014 |
| VASP | r2scan+rvv10 (spin) | 500 | Mn2I4 | 34.317 | 13 | −134.32696 |  | 0.0137 |
| VASP | r2scan+rvv10 (spin) | 500 | Mn1I2 | 34.317 | 10 | −67.16322 |  | 0.0173 |
| VASP | r2scan+rvv10 (spin) | 500 | Mn1I2 | 34.317 | 8 | −67.16293 |  | 0.0169 |
| VASP | r2scan+rvv10 (spin) | 500 | Mn2I4 | 34.317 | 5 | −134.32331 |  | 0.0186 |
| VASP | r2scan+rvv10 (spin) | 500 | Mn1I2 | 34.317 | 10 | −67.15896 |  | 0.0173 |
| VASP | r2scan+rvv10 (spin) | 500 | Mn2I4 | 34.317 | 21 | −134.33127 |  | 0.0126 |
| VASP | r2scan+rvv10 (spin) | 500 | Mn1I2 | 34.317 | 20 | −67.16371 |  | 0.0177 |
| VASP | r2scan+rvv10 (spin) | 600 | Mn1I2 | 34.317 | 28 | −67.17629 | −0.173 | 0.0170 |
| VASP | r2scan+rvv10 (spin) | 500 | Mn1I2 | 37.077 | 18 | −67.11961 |  | 0.0447 |
| VASP | r2scan+rvv10 (spin) | 600 | Mn1I2 | 33.802 | 13 | −67.16788 | 0.020 | 0.0049 |
| VASP | r2scan+rvv10 (spin) | 600 | Mn1I2 | 34.315 | 14 | −67.14429 | 0.012 | 0.0021 |
| VASP | r2scan+rvv10 (spin) | 500 | Mn2I4 | 34.315 | 10 | −134.32700 |  | 0.0133 |
| VASP | r2scan+rvv10 (spin) | 500 | Mn1I2 | 34.315 | 16 | −67.16216 |  | 0.0179 |
| VASP | r2scan+rvv10 (spin) | 500 | Mn2I4 | 34.315 | 9 | −134.32101 |  | 0.0183 |
| VASP | r2scan+rvv10 (spin) | 500 | Mn1I2 | 34.315 | 18 | −67.15799 |  | 0.0175 |
| VASP | r2scan+rvv10 (spin) | 500 | Mn2I4 | 34.315 | 16 | −134.32892 |  | 0.0125 |
| VASP | r2scan+rvv10 (spin) | 500 | Mn1I2 | 34.315 | 20 | −67.16230 |  | 0.0179 |
| VASP | r2scan+rvv10 (spin) | 600 | Mn2I4 | 34.126 | 7 | −134.29642 | 0.013 | 0.0020 |
| VASP | r2scan+rvv10 (spin) | 600 | Mn1I2 | 34.315 | 60 | −67.17626 | −0.173 | 0.0178 |
| VASP | r2scan+rvv10 (spin) | 600 | Mn2I4 | 34.126 | 32 | −134.35862 | −0.146 | 0.0136 |
| VASP | r2scan+rvv10 (spin) | 500 | Mn1I2 | 37.077 | 40 | −67.12411 |  | 0.0453 |
| VASP | r2scan+rvv10 (spin) | 500 | Mn2I4 | 37.077 | 20 | −134.25033 |  | 0.0392 |
| VASP | r2scan+rvv10 (spin) | 500 | I8Sr2 | 44.530 | 7 | −245.36999 |  | 0.0722 |
| VASP | r2scan+rvv10 | 600 | I8Sr2 | 42.942 | 7 | −245.41367 | −0.003 | 0.0056 |
| VASP | r2scan+rvv10 | 600 | I8Sr2 | 42.942 | 31 | −245.41454 | −0.010 | 0.0055 |
